# Adsorption by DFT for F3-1: Hf8GaMo4

Its self-consistent runs, the preliminary ones and those for corrections included. Energies and band edges depend on the cutoff and k-points, and different programs and functionals share no zero. A gap that is reported also takes in k-points off these meshes
| Program | Functional | Cutoff (eV) | Cell | Å³/atom | k-points | Energy (eV) | Band edges on its mesh (eV) | Pressure (GPa) | Largest force (eV/Å) |
| --- | --- | --- | --- | --- | --- | --- | --- | --- | --- |
| Our DFT code | r2scan+rvv10 | 500 | Hf8Mo4Ga1 | 19.238 | 16 | −149497.58296 |  | 0.102 | 0.0627 |
| Our DFT code | r2scan+rvv10 | 500 | Hf8Mo4Ga1 | 19.245 | 47 | −149497.60144 |  | 0.010 | 0.0090 |
| Our DFT code | r2scan+rvv10 | 500 | Hf8Mo4Ga1 | 19.245 | 113 | −149497.59761 |  | 0.042 | 0.0199 |
| Our DFT code | r2scan+rvv10 | 500 | Hf8Mo4Ga1 | 44.271 | 25 | −149490.75384 |  | −0.598 | 0.6984 |
| Our DFT code | r2scan+rvv10 | 500 | Hf8Mo4Ga1 | 44.271 | 25 | −149490.77810 |  | −0.338 | 0.3888 |
| Our DFT code | r2scan+rvv10 | 500 | Hf8Mo4Ga1 | 44.271 | 25 | −149490.76777 |  | −0.609 | 0.6908 |
| Our DFT code | r2scan+rvv10 | 500 | Hf8Mo4Ga1O1 | 41.108 | 10 | −150062.25896 |  | 0.347 | 0.5699 |
| Our DFT code | r2scan+rvv10 | 500 | Hf8Mo4Ga1 | 44.271 | 10 | −149490.80551 |  | −0.351 | 0.3692 |
| Our DFT code | r2scan+rvv10 | 500 | Hf8Mo4Ga1O1 | 41.108 | 10 | −150060.77104 |  | 0.452 | 0.6641 |
| Our DFT code | r2scan+rvv10 | 500 | Hf8Mo4Ga1 | 44.271 | 10 | −149490.79333 |  | −0.626 | 0.6801 |
| Our DFT code | r2scan+rvv10 | 500 | Hf8Mo4Ga1O1 | 41.108 | 10 | −150061.92414 |  | 0.059 | 0.5417 |
| Our DFT code | r2scan+rvv10 | 500 | Hf8Mo4Ga1O1 | 41.108 | 13 | −150062.22420 |  | 0.476 | 0.4772 |
| Our DFT code | r2scan+rvv10 | 500 | Hf8Mo4Ga1 | 44.271 | 13 | −149490.73045 |  | −0.323 | 0.3428 |
| Our DFT code | r2scan+rvv10 | 500 | Hf8Mo4Ga1O1 | 41.108 | 13 | −150062.20002 |  | 0.432 | 0.4536 |
| Our DFT code | r2scan+rvv10 | 500 | Hf8Mo4Ga1O1 | 41.108 | 34 | −150062.26350 |  | 0.431 | 0.4944 |
| Our DFT code | r2scan+rvv10 | 500 | Hf8Mo4Ga1 | 44.271 | 34 | −149490.76171 |  | −0.340 | 0.3847 |
| Our DFT code | r2scan+rvv10 | 500 | Hf8Mo4Ga1C1O1 | 38.368 | 10 | −150312.32325 |  | −0.053 | 0.5534 |
| Our DFT code | r2scan+rvv10 | 500 | Hf8Mo4Ga1C1O1 | 38.368 | 10 | −150310.82721 |  | −1.087 | 1.3751 |
| Our DFT code | r2scan+rvv10 | 500 | Hf8Mo4Ga1C1O1 | 38.368 | 13 | −150312.26843 |  | 0.153 | 0.4362 |
| Our DFT code | r2scan+rvv10 | 500 | Hf8Mo4Ga1C1O1 | 38.368 | 34 | −150312.30275 |  | 0.118 | 0.4638 |
| Our DFT code | r2scan+rvv10 | 500 | O1H2 | 650.000 | 1 | −599.93122 | −7.5152 −0.2824 | −0.000 | 0.0027 |
| Our DFT code | r2scan+rvv10 | 500 | H2 | 975.000 | 1 | −31.80139 | −10.7587 0.1264 | 0.000 | 0.0089 |
| Our DFT code | r2scan+rvv10 | 500 | O1C1 | 975.000 | 1 | −817.71846 | −9.3263 −1.5222 | 0.000 | 0.0030 |

Further known sources of error: the slab's atoms that were held still.
